# Excerpts of the DFT runs: Zr2Si3Se9O

Calculated with VASP (r²SCAN+rVV10).

The nominal charges in Zr2Si3Se9O are Zr +4, Si +4, Se -2 and O -2.

VASP, the last line of OSZICAR for every state that had DFT:
polymorph S1, state S1, 45 atoms: 1 F= -.67480197E+03 E0= -.67480197E+03  d E =-.116905E-39
    E0 / atoms = -674.80197 / 45 = -14.99560 eV
polymorph S2, state S2, 45 atoms: 1 F= -.67465964E+03 E0= -.67465964E+03  d E =-.104193E-28
    E0 / atoms = -674.65964 / 45 = -14.99244 eV
polymorph S3, state S3, 45 atoms: 1 F= -.67464809E+03 E0= -.67464809E+03  d E =-.192326E-41
    E0 / atoms = -674.64809 / 45 = -14.99218 eV
polymorph S4, state S4, 30 atoms: 1 F= -.44975044E+03 E0= -.44975044E+03  d E =-.840487E-12
    E0 / atoms = -449.75044 / 30 = -14.99168 eV
polymorph S6, state S6, 45 atoms: 1 F= -.67457519E+03 E0= -.67457519E+03  d E =-.325134E-39
    E0 / atoms = -674.57519 / 45 = -14.99056 eV
polymorph S5, state S5, 45 atoms: 1 F= -.67455439E+03 E0= -.67455439E+03  d E =-.139394E-31
    E0 / atoms = -674.55439 / 45 = -14.99010 eV
polymorph S7, state S7, 30 atoms: 1 F= -.44970264E+03 E0= -.44970264E+03  d E =-.960556E-37
    E0 / atoms = -449.70264 / 30 = -14.99009 eV
polymorph S8, state S8, 60 atoms: 1 F= -.89932317E+03 E0= -.89932317E+03  d E =-.149354E-16
    E0 / atoms = -899.32317 / 60 = -14.98872 eV
polymorph S24, state S24, 45 atoms: 1 F= -.67426719E+03 E0= -.67426719E+03  d E =-.341674E-29
    E0 / atoms = -674.26719 / 45 = -14.98372 eV
polymorph S317, state S317, 15 atoms: 1 F= -.22445105E+03 E0= -.22445105E+03  d E =-.464464E-36
    E0 / atoms = -224.45105 / 15 = -14.96340 eV
The same for the competing phases that are in no reaction up to 1200 K:
Se2Si (a lone molecule), 3 atoms: 1 F= -.35734031E+02 E0= -.35734031E+02  d E =-.129153E-19
    E0 / atoms = -35.73403 / 3 = -11.91134 eV

VASP's OSZICAR for state S1:
       N       E                     dE             d eps       ncg     rms          rms(c)
DAV:   1    -0.675257189884E+03   -0.67526E+03   -0.12595E+01  3912   0.110E+01    0.569E+00
DAV:   2    -0.674797160195E+03    0.46003E+00   -0.82772E-01  4304   0.375E+00    0.352E+00
DAV:   3    -0.674801559882E+03   -0.43997E-02   -0.46253E-01  4448   0.176E+00    0.147E+00
DAV:   4    -0.674802640287E+03   -0.10804E-02   -0.46441E-02  4856   0.904E-01    0.310E-01
DAV:   5    -0.674802110731E+03    0.52956E-03   -0.11034E-02  4432   0.280E-01    0.128E-01
DAV:   6    -0.674801917935E+03    0.19280E-03   -0.18947E-03  4568   0.156E-01    0.545E-02
DAV:   7    -0.674801940457E+03   -0.22522E-04   -0.42307E-04  4672   0.621E-02    0.257E-02
DAV:   8    -0.674801954530E+03   -0.14073E-04   -0.69838E-05  3392   0.435E-02    0.103E-02
DAV:   9    -0.674801966105E+03   -0.11574E-04   -0.31747E-05  3120   0.186E-02
   1 F= -.67480197E+03 E0= -.67480197E+03  d E =-.116905E-39

VASP's OUTCAR for state S1, positions and forces, with the atoms in the order O O O Si Si Si Si Si Si Si Si Si Se Se Se Se Se Se Se Se Se Se Se Se Se Se Se Se Se Se Se Se Se Se Se Se Se Se Se Zr Zr Zr Zr Zr Zr:
 POSITION                                       TOTAL-FORCE (eV/Angst)
 -----------------------------------------------------------------------------------
     -8.78461      0.00000     -0.52166         0.013919     -0.000000      0.001282
     -1.26829      0.00000    -16.20746         0.004563      0.000000     -0.004467
    -13.72253     -0.00000     -8.37494        -0.000849      0.000000     -0.010146
     -7.15595      0.00000     -0.60383        -0.028957     -0.000000      0.012616
     -2.86138      0.00000    -16.51729         0.007357      0.000000     -0.020773
     -1.18856     -1.79147     -4.72226         0.011328     -0.000000      0.016088
      0.26304      0.00000    -16.76177        -0.019707     -0.000000      0.016562
    -14.48219      0.00000     -9.82051         0.000414     -0.000000      0.026313
     -7.72248     -1.79147    -16.75709        -0.026872      0.000000     -0.004300
    -12.30193      0.00000     -7.57959         0.004954      0.000000     -0.010873
    -10.21529      0.00000     -1.29370         0.008428      0.000000     -0.014972
     -5.31138     -1.79147    -10.26616         0.018111     -0.000000      0.023743
     -6.34686      0.00000     -2.72576        -0.003824      0.000000     -0.005775
     -3.88125     -1.79147    -15.50776        -0.010154     -0.000000      0.022515
     -3.16619      0.00000    -18.77747        -0.017490     -0.000000      0.028571
     -6.75995      0.00000    -17.84565         0.013544      0.000000     -0.011659
     -2.58880     -1.79147     -2.94861         0.005766      0.000000     -0.004060
    -14.28409     -0.00000     -3.48155         0.014722      0.000000     -0.017951
     -2.82326     -0.00000     -0.09602        -0.026875      0.000000     -0.018064
    -14.82634     -0.00000     -0.09974         0.023383     -0.000000      0.028251
     -5.80809     -1.79147    -21.16055         0.010931     -0.000000      0.014789
      0.44205      0.00000    -19.02007        -0.001426     -0.000000      0.002430
     -0.88382     -0.00000    -10.00151        -0.017731      0.000000     -0.010840
    -13.06866      0.00000    -11.58341        -0.002102     -0.000000      0.004532
     -5.08161      0.00000    -11.70801         0.001227      0.000000     -0.021214
     -9.99451     -1.79147    -16.85642         0.004566      0.000000     -0.027891
     -7.55311     -1.79147    -14.49149         0.001923     -0.000000     -0.001288
    -11.46084     -1.79147    -13.83059        -0.027727      0.000000      0.005627
     -9.15392      0.00000    -11.94569         0.031276      0.000000     -0.004465
    -13.63873      0.00000    -15.85462         0.009693     -0.000000      0.008384
    -10.55040      0.00000     -9.03369        -0.006604     -0.000000      0.015974
    -11.50647     -1.79147     -0.65113        -0.009571     -0.000000      0.012999
     -9.87660      0.00000     -3.54349        -0.021521     -0.000000      0.018854
     -1.40430      0.00000     -6.16871         0.003198      0.000000     -0.019403
     -7.16377     -1.79147     -8.96347        -0.000184      0.000000     -0.002443
     -3.83580     -1.79147     -8.52303         0.012168      0.000000     -0.019200
     -8.19583      0.00000     -6.21634        -0.025383      0.000000     -0.028628
     -5.29562     -1.79147     -5.42676         0.016301     -0.000000      0.027032
    -12.16017     -1.79147     -6.15143         0.000831     -0.000000      0.013432
     -1.44897     -1.79147    -20.05449         0.047420      0.000000     -0.022722
     -0.67821     -0.00000     -1.86245        -0.043152     -0.000000      0.000394
    -10.95209     -1.79147    -11.11605        -0.019365      0.000000     -0.038320
     -9.73324      0.00000    -14.69903         0.030157     -0.000000      0.022930
     -7.86199     -1.79147     -4.28071         0.052689      0.000000      0.004056
     -5.65583      0.00000     -7.34549        -0.039374      0.000000     -0.007922
 -----------------------------------------------------------------------------------
    total drift:                                0.000294     -0.000133      0.007555
